# Optical properties: In2Ni3Si3, polymorph S26

The nominal charges in In2Ni3Si3 are In +3, Ni +2 and Si -4.

Optical properties of In2Ni3Si3 in polymorph S26
Structure: S26 (P1), 64 atoms
Method: independent electrons in r²SCAN+rVV10, with an assumed damping of 0.1 eV
Left out: excitons, local fields (not in the ±; a field response has them), transitions that need a phonon, spin–orbit coupling in the spectrum, bands over 20 eV up, off-diagonal parts between bands
Not reliable: VASP's plasma energy along an axis with only two k-points, where symmetry can cancel the velocity, and so the anisotropy and the infrared along it
Not in the ±: the smearing and the few k-points, which can lower or raise VASP's plasma energy, in other structures often by over
  10%
Not converged with the k-mesh: the plasma energy, and so the infrared

VASP, squared plasma energy along x, y, z (eV²; no gap; filling smeared by 0.2 eV; no spin)
2×2×2: 0.000, 0.000, 0.000
3×2×2: 9.058, 1.013, 0.250
3×3×2: 7.581, 9.659, 0.639
mean without 2×2×2, where symmetry cancels every velocity: 8.319, 5.336, 0.444
no free electrons' plasma edge (ε₁ is already positive at 0.1 eV) along: y, z

Colour of reflected daylight (CIELAB)
L* 82, a* -1, b* 1

Values (of the mean spectrum of three close k-meshes; ± is their scatter, and at least the last digit; the free electrons' part leaves out the 2×2×2 mesh; the count along a₃ wasn't varied)
Plasma energy of the free electrons, as a root mean square (eV): 2.17 ± 0.41
Least principal plasma energy (eV): 0.67 ± 0.21
Greatest principal plasma energy (eV): 2.89 ± 0.12
Plasma edge along x, where ε₁ first rises through zero (eV): 1.63 ± 1.04
Reflectance at 193 nm (%): 52.0 ± 0.9
Reflectance at 450 nm (%): 59.7 ± 1.6
Reflectance at 589 nm (%): 60.2 ± 2.0
Reflectance at 1550 nm (%): 74.6 ± 2.7

Wall time and hardware
Rough PBE steps, only to start the orbitals (for the spectrum), in VASP at 600 eV, 64 atoms of S26 (P1), 32 k-points, 435 bands: 2311 s on 60 CPU cores (AMD EPYC)
r²SCAN+rVV10, self-consistent (for the spectrum), in VASP at 600 eV, 64 atoms of S26 (P1), 32 k-points, 435 bands: 2864 s on 60 CPU cores (AMD EPYC)
r²SCAN+rVV10, dielectric function at the held density (for the spectrum; 2 runs of its k-mesh series together), in VASP at 600 eV, 64 atoms of S26 (P1), 8 k-points, 660 bands: 1637 s on 60 CPU cores (AMD EPYC)
r²SCAN+rVV10, dielectric function at the held density (for the spectrum), in VASP at 600 eV, 64 atoms of S26 (P1), 10 k-points, 660 bands: 1145 s on 60 CPU cores (AMD EPYC)
